# A pull to the peak of the stress for S1: ZnSb12O19

Its self-consistent runs, the preliminary ones and those for corrections included. Energies and band edges depend on the program, functional, cutoff and k-points. A gap that is reported also takes in k-points off these meshes
| Program | Functional | Cutoff (eV) | Cell | Å³/atom | k-points | Energy (eV) | Band edges on its mesh (eV) | Pressure (GPa) | Largest force (eV/Å) |
| --- | --- | --- | --- | --- | --- | --- | --- | --- | --- |
| Our DFT code | r2scan+rvv10 | 500 | Zn2Sb24O38 | 16.768 | 7 | −184165.93376 | 7.0127 9.9368 | −0.000 | 0.0044 |
| Our DFT code | r2scan+rvv10 | 500 | Zn2Sb24O38 | 16.768 | 23 | −184165.93378 | 7.0170 9.9386 | −0.000 | 0.0043 |
| Our DFT code | r2scan+rvv10 | 500 | Zn2Sb24O38 | 16.841 | 10 | −184165.91078 | 6.9563 9.8891 | −0.189 | 0.0020 |
| Our DFT code | r2scan+rvv10 | 500 | Zn2Sb24O38 | 17.010 | 10 | −184165.89476 | 6.8098 9.7749 | −0.482 | 0.0017 |
| Our DFT code | r2scan+rvv10 | 500 | Zn2Sb24O38 | 17.010 | 10 | −184165.89654 | 6.8202 9.7703 | −0.393 | 0.0009 |
| Our DFT code | r2scan+rvv10 | 500 | Zn2Sb24O38 | 16.841 | 10 | −184165.89386 | 6.9605 9.8838 | −0.188 | 0.0025 |
| Our DFT code | r2scan+rvv10 | 500 | Zn2Sb24O38 | 16.841 | 10 | −184165.89765 | 6.9616 9.8909 | −0.150 | 0.0007 |
| Our DFT code | r2scan+rvv10 | 500 | Zn2Sb24O38 | 16.841 | 10 | −184165.90250 | 6.9601 9.8967 | −0.201 | 0.0014 |
| Our DFT code | r2scan+rvv10 | 500 | Zn2Sb24O38 | 16.851 | 10 | −184165.91195 | 6.9466 9.8847 | −0.217 | 0.0009 |
| Our DFT code | r2scan+rvv10 | 500 | Zn2Sb24O38 | 17.090 | 10 | −184165.59956 | 6.7718 9.7384 | −0.764 | 0.0015 |
| Our DFT code | r2scan+rvv10 | 500 | Zn2Sb24O38 | 17.143 | 10 | −184165.60094 | 6.7293 9.7006 | −0.816 | 0.0020 |
| Our DFT code | r2scan+rvv10 | 500 | Zn2Sb24O38 | 17.515 | 10 | −184164.71557 | 6.4885 9.3790 | −1.297 | 0.0015 |
| Our DFT code | r2scan+rvv10 | 500 | Zn2Sb24O38 | 17.592 | 10 | −184164.71864 | 6.4307 9.3268 | −1.364 | 0.0016 |
| Our DFT code | r2scan+rvv10 | 500 | Zn2Sb24O38 | 18.025 | 10 | −184163.85837 | 6.2013 8.8446 | −1.381 | 0.0131 |
| Our DFT code | r2scan+rvv10 | 500 | Zn2Sb24O38 | 17.838 | 10 | −184163.95714 | 6.3367 8.9518 | −1.114 | 0.0050 |
| Our DFT code | r2scan+rvv10 | 500 | Zn2Sb24O38 | 17.801 | 10 | −184163.97513 | 6.3757 8.9715 | −1.080 | 0.0066 |
| Our DFT code | r2scan+rvv10 | 500 | Zn2Sb24O38 | 17.810 | 10 | −184163.97969 | 6.3853 8.9604 | −1.107 | 0.0065 |
| Our DFT code | r2scan+rvv10 | 500 | Zn2Sb24O38 | 17.799 | 10 | −184164.17013 | 6.3574 8.9163 | −1.318 | 0.0069 |
| Our DFT code | r2scan+rvv10 | 500 | Zn2Sb24O38 | 17.617 | 10 | −184164.15065 | 6.5048 9.0759 | −1.048 | 0.0093 |
| Our DFT code | r2scan+rvv10 | 500 | Zn2Sb24O38 | 17.630 | 10 | −184164.18791 | 6.4896 9.0458 | −1.148 | 0.0092 |
| Our DFT code | r2scan+rvv10 | 500 | Zn2Sb24O38 | 17.677 | 10 | −184164.19106 | 6.4531 9.0113 | −1.188 | 0.0056 |
| Our DFT code | r2scan+rvv10 | 500 | Zn2Sb24O38 | 17.369 | 10 | −184165.21348 | 6.5722 9.5321 | −1.151 | 0.0019 |
| Our DFT code | r2scan+rvv10 | 500 | Zn2Sb24O38 | 17.643 | 10 | −184164.38004 | 6.4649 9.1343 | −1.111 | 0.0071 |
| Our DFT code | r2scan+rvv10 | 500 | Zn2Sb24O38 | 17.622 | 10 | −184164.38657 | 6.4874 9.1403 | −1.055 | 0.0061 |
| Our DFT code | r2scan+rvv10 | 500 | Zn2Sb24O38 | 17.611 | 10 | −184164.38791 | 6.4978 9.1462 | −1.046 | 0.0035 |
| Our DFT code | r2scan+rvv10 | 500 | Zn2Sb24O38 | 17.481 | 10 | −184164.97637 | 6.4983 9.4348 | −1.274 | 0.0119 |
| Our DFT code | r2scan+rvv10 | 500 | Zn2Sb24O38 | 17.701 | 10 | −184164.44737 | 6.3678 9.2101 | −1.411 | 0.0041 |
